# A search under pressure: Ba2AuF7

DFT here is VASP in r²SCAN+rVV10.

S1 at 7 GPa, as DFT relaxed it:
C2/m; a 17.580, b 5.285, c 6.360, α 90.0, β 99.4, γ 90.0
Ba 4i 0.419 0.500 0.222
Ba 4i 0.416 0.000 0.707
Au 4i 0.246 0.000 0.242
F 8j 0.182 0.746 0.079
F 8j 0.308 0.255 0.402
F 4i 0.063 0.500 0.681
F 4i 0.433 0.500 0.628
F 4g 0.000 0.251 0.000
Ba has 10 F at 2.53–2.83 Å; Au has 4 F at 1.92–1.94 Å.

VASP's OSZICAR for S1 at 7 GPa, and the stress from its OUTCAR, to which the script adds a correction for the finite basis (the Pulay stress):
       N       E                     dE             d eps       ncg     rms          rms(c)
DAV:   1    -0.308303626803E+03   -0.30830E+03   -0.46078E+00 12356   0.189E+01    0.977E+00
DAV:   2    -0.308273004416E+03    0.30622E-01   -0.66072E-01 12529   0.101E+01    0.465E+00
DAV:   3    -0.308258478881E+03    0.14526E-01   -0.97583E-02 13340   0.251E+00    0.148E+00
DAV:   4    -0.308256887990E+03    0.15909E-02   -0.27683E-02 13055   0.166E+00    0.395E-01
DAV:   5    -0.308256602853E+03    0.28514E-03   -0.40326E-03 11852   0.540E-01    0.135E-01
DAV:   6    -0.308256455332E+03    0.14752E-03   -0.12526E-03 12338   0.256E-01    0.462E-02
DAV:   7    -0.308256401028E+03    0.54304E-04   -0.14949E-04 12252   0.145E-01    0.224E-02
DAV:   8    -0.308256373135E+03    0.27893E-04   -0.64817E-05 10380   0.921E-02    0.121E-02
DAV:   9    -0.308256372689E+03    0.44671E-06   -0.39984E-05  8260   0.533E-02
   1 F= -.30825637E+03 E0= -.30825637E+03  d E =-.356987-102
  in kB      66.61551    66.64388    66.69515    -0.00000    -0.00000    -0.07492
  external pressure =       66.65 kB  Pullay stress =        0.00 kB

S605 at 7 GPa, as DFT relaxed it:
Cmcm; a 4.413, b 22.765, c 5.501, α 90.0, β 90.0, γ 90.0
Ba 4c 0.500 0.551 0.250
Ba 4c 0.500 0.884 0.250
Au 4c 0.500 0.716 0.250
F 8f 0.500 0.779 0.486
F 4c 0.500 0.559 0.750
F 4b 0.500 0.000 0.500
F 8f 0.000 0.844 0.001
F 4c 0.500 0.888 0.750
Ba has 11 or 12 F at 2.51–2.98 Å; Au has 4 F at 1.93–1.95 Å.

VASP's OSZICAR for S605 at 7 GPa, and the stress from its OUTCAR, to which the script adds a correction for the finite basis (the Pulay stress):
       N       E                     dE             d eps       ncg     rms          rms(c)
DAV:   1    -0.307656392868E+03   -0.30766E+03   -0.43365E+00  6590   0.165E+01    0.772E+00
DAV:   2    -0.307617140994E+03    0.39252E-01   -0.34659E-01  7048   0.739E+00    0.379E+00
DAV:   3    -0.307615026995E+03    0.21140E-02   -0.10408E-01  7640   0.225E+00    0.123E+00
DAV:   4    -0.307613331047E+03    0.16959E-02   -0.16322E-02  7384   0.129E+00    0.499E-01
DAV:   5    -0.307613346207E+03   -0.15160E-04   -0.15381E-03  7800   0.314E-01    0.968E-02
DAV:   6    -0.307613322142E+03    0.24065E-04   -0.41466E-04  7264   0.164E-01    0.205E-02
DAV:   7    -0.307613330899E+03   -0.87569E-05   -0.61904E-05  5599   0.557E-02    0.175E-02
DAV:   8    -0.307613330811E+03    0.87908E-07   -0.82019E-06  3584   0.292E-02
   1 F= -.30761333E+03 E0= -.30761333E+03  d E =-.566486E-75
  in kB      67.23918    67.21883    67.12788     0.00000     0.00000     0.00000
  external pressure =       67.20 kB  Pullay stress =        0.00 kB

S64 at 7 GPa, as DFT relaxed it:
P-1; a 7.562, b 8.423, c 9.316, α 89.8, β 74.9, γ 85.2
Ba 2i 0.168 0.613 0.829
Ba 2i 0.867 0.901 0.181
Ba 2i 0.661 0.356 0.816
Ba 2i 0.633 0.845 0.846
Au 2i 0.505 0.757 0.500
Au 1g 0.000 0.500 0.500
Au 1b 0.000 0.000 0.500
F 2i 0.666 0.582 0.004
F 2i 0.372 0.866 0.683
F 2i 0.650 0.660 0.314
F 2i 0.684 0.906 0.501
F 2i 0.325 0.607 0.500
F 2i 0.483 0.393 0.259
F 2i 0.453 0.116 0.862
F 2i 0.882 0.599 0.691
F 2i 0.971 0.694 0.397
F 2i 0.061 0.139 0.094
F 2i 0.728 0.154 0.015
F 2i 0.823 0.076 0.682
F 2i 0.921 0.162 0.381
F 2i 0.023 0.626 0.110
Ba has 9 to 11 F at 2.48–2.98 Å; Au has 4 F at 1.91–1.94 Å.

VASP's OSZICAR for S64 at 7 GPa, and the stress from its OUTCAR, to which the script adds a correction for the finite basis (the Pulay stress):
       N       E                     dE             d eps       ncg     rms          rms(c)
DAV:   1    -0.615903381360E+03   -0.61590E+03   -0.92569E+00 10680   0.171E+01    0.608E+00
DAV:   2    -0.615905784059E+03   -0.24027E-02   -0.81289E-01 10164   0.637E+00    0.623E+00
DAV:   3    -0.615900025929E+03    0.57581E-02   -0.91644E-02 11616   0.155E+00    0.561E+00
DAV:   4    -0.615886698885E+03    0.13327E-01   -0.38742E-02 11736   0.279E+00    0.640E-01
DAV:   5    -0.615883551237E+03    0.31476E-02   -0.35824E-02 11304   0.114E+00    0.929E-01
DAV:   6    -0.615883358607E+03    0.19263E-03   -0.57542E-03 11520   0.542E-01    0.391E-01
DAV:   7    -0.615883356505E+03    0.21013E-05   -0.76555E-04 11776   0.241E-01    0.163E-01
DAV:   8    -0.615883235702E+03    0.12080E-03   -0.29819E-04 11016   0.213E-01    0.295E-02
DAV:   9    -0.615883233860E+03    0.18417E-05   -0.68239E-05  7328   0.543E-02
   1 F= -.61588323E+03 E0= -.61588323E+03  d E =-.111173E-44
  in kB      67.32324    67.71717    67.46188     0.01373    -0.04757    -0.16171
  external pressure =       67.50 kB  Pullay stress =        0.00 kB

BaAu2F8 at 7 GPa, as DFT relaxed it:
P-1; a 6.001, b 6.884, c 8.124, α 112.1, β 100.0, γ 103.7
Ba 2i 0.655 0.295 0.806
Au 2i 0.669 0.359 0.325
Au 1a 0.000 0.000 0.000
Au 1b 0.000 0.000 0.500
F 2i 0.883 0.759 0.248
F 2i 0.691 0.068 0.194
F 2i 0.149 0.587 0.433
F 2i 0.485 0.337 0.091
F 2i 0.376 0.362 0.555
F 2i 0.685 0.018 0.487
F 2i 0.001 0.695 0.924
F 2i 0.231 0.072 0.227
Ba has 12 F at 2.62–3.09 Å; Au has 4 F at 1.91–1.96 Å.

VASP's OSZICAR for BaAu2F8 at 7 GPa, and the stress from its OUTCAR, to which the script adds a correction for the finite basis (the Pulay stress):
       N       E                     dE             d eps       ncg     rms          rms(c)
DAV:   1    -0.342795012439E+03   -0.34280E+03   -0.52768E+00 12232   0.194E+01    0.115E+01
DAV:   2    -0.342782654370E+03    0.12358E-01   -0.33111E-01 12000   0.706E+00    0.609E+00
DAV:   3    -0.342782893241E+03   -0.23887E-03   -0.63363E-02 12840   0.203E+00    0.168E+00
DAV:   4    -0.342783658887E+03   -0.76565E-03   -0.80412E-03 12776   0.738E-01    0.301E-01
DAV:   5    -0.342783497606E+03    0.16128E-03   -0.90501E-04 12720   0.378E-01    0.105E-01
DAV:   6    -0.342783528731E+03   -0.31125E-04   -0.38120E-04 12168   0.142E-01    0.520E-02
DAV:   7    -0.342783523839E+03    0.48923E-05   -0.79826E-05  9792   0.749E-02    0.220E-02
DAV:   8    -0.342783530416E+03   -0.65766E-05   -0.41865E-06  5512   0.311E-02
   1 F= -.34278353E+03 E0= -.34278353E+03  d E =-.155662E-45
  in kB      67.07643    67.68619    68.13297    -0.50483     0.37425    -0.15892
  external pressure =       67.63 kB  Pullay stress =        0.00 kB

BaF2 at 7 GPa, as DFT relaxed it:
Pnma; a 6.312, b 3.927, c 7.768, α 90.0, β 90.0, γ 90.0
Ba 4c 0.254 0.750 0.619
F 4c 0.039 0.250 0.819
F 4c 0.649 0.250 0.066
Ba has 9 F at 2.52–2.85 Å.

VASP's OSZICAR for BaF2 at 7 GPa, and the stress from its OUTCAR, to which the script adds a correction for the finite basis (the Pulay stress):
       N       E                     dE             d eps       ncg     rms          rms(c)
DAV:   1    -0.182101000161E+03   -0.18210E+03   -0.25326E+00  4336   0.125E+01    0.135E+00
DAV:   2    -0.182085006706E+03    0.15993E-01   -0.21904E-01  5160   0.496E+00    0.852E-01
DAV:   3    -0.182077113859E+03    0.78928E-02   -0.54643E-02  5648   0.188E+00    0.456E-01
DAV:   4    -0.182076747690E+03    0.36617E-03   -0.17377E-02  4984   0.125E+00    0.231E-01
DAV:   5    -0.182076255467E+03    0.49222E-03   -0.26366E-03  5056   0.433E-01    0.887E-02
DAV:   6    -0.182076329641E+03   -0.74173E-04   -0.39792E-04  4960   0.207E-01    0.442E-02
DAV:   7    -0.182076364538E+03   -0.34898E-04   -0.73659E-05  5048   0.623E-02    0.320E-02
DAV:   8    -0.182076344421E+03    0.20118E-04   -0.27465E-05  4304   0.492E-02    0.782E-03
DAV:   9    -0.182076342766E+03    0.16547E-05   -0.47425E-06  2872   0.208E-02
   1 F= -.18207634E+03 E0= -.18207634E+03  d E =-.103820E-28
  in kB      66.36867    67.56727    67.44929    -0.00000     0.00000     0.00000
  external pressure =       67.13 kB  Pullay stress =        0.00 kB
